# Vibrations at the zone centre, in DFT: Hf8GaMo4, polymorph F3 (part 1 of 2)

Hf8GaMo4 is treated as an alloy, with no charges.

The state of this polymorph that was run is F3-1.

## The relaxed cell

Frequencies are curvatures of the energy at its minimum, and a low one moves a lot with a small error in the structure. So the cell and the atoms were relaxed again with the settings that give the forces: r²SCAN+rVV10 in our DFT code, with projector-augmented waves up to 500 eV and a mesh of 8×8×4 k-points through Γ. All the runs here are without spin polarisation or spin–orbit coupling, so what follows holds for the unpolarised crystal only. Our DFT code's steps follow, between which the energy can also shift slightly as the basis follows the cell. The aim was forces under 0.004 eV/Å and stresses under 0.01 GPa.

| Step | Energy above the lowest (meV/atom) | Largest force component (eV/Å) | Pressure (GPa) |
| --- | --- | --- | --- |
| 1 | 0.026 | 0.0212 | -0.025 |
| 2 | 0.002 | 0.0051 | -0.007 |
| 3 | 0.000 | 0.0056 | -0.003 |
| 4 | 0.000 | 0.0038 | 0.000 |

The volume went from 19.237 to 19.234 Å³ per atom. The total energy at rest is -11499.8149 eV per atom, which compares only with runs of the same build and settings. The space group is P1 and the point group 1. The primitive cell that it returned, averaged over that symmetry, has these vectors, as rows in Å. They fix the Cartesian axes x, y and z of every tensor below:

```
 5.2758  -0.0025   0.0040
-2.6334   4.6011  -0.0028
-1.3567  -2.0237  10.3029
```

| Atom | Fractional coordinates in the primitive cell |
| --- | --- |
| Ga1 | 0.88978 0.11214 0.50155 |
| Mo1 | 0.66356 0.83868 0.00134 |
| Mo2 | 0.66027 0.33873 0.00079 |
| Mo3 | 0.16134 0.33568 0.00070 |
| Mo4 | 0.36753 0.62078 0.49082 |
| Hf1 | 0.37137 0.38855 0.73884 |
| Hf2 | 0.70155 0.05376 0.74001 |
| Hf3 | 0.62817 0.62597 0.26443 |
| Hf4 | 0.23243 0.89706 0.14767 |
| Hf5 | 0.92582 0.65201 0.58376 |
| Hf6 | 0.09558 0.77266 0.85749 |
| Hf7 | 0.94478 0.28312 0.25526 |
| Hf8 | 0.36044 0.10413 0.42425 |

On the 8×8×4 k-mesh, r²SCAN+rVV10 gives this structure no gap. The levels are filled as a metal's, with a Gaussian smearing of 0.1 eV, and the frequencies can depend on both that width and the mesh. The response to an electric field wasn't calculated, as that is done here only for gaps above 0.3 eV.

## Displaced cells and force constants

Each atom that symmetry doesn't relate to an earlier one was moved by 0.015 Å, in as many directions as its site's symmetry needs, and in both senses unless symmetry turns one into the other. That takes 78 cells, where there would be 78 without symmetry. Our DFT code returned these energies in eV (at zero smearing) and forces along x, y and z in eV/Å, with the shifts in Å:

```
at rest; energy -149497.593743
Ga1 -0.00016 -0.00328 -0.00010
Mo1 -0.00007 0.00024 0.00006
Mo2 -0.00051 0.00056 -0.00034
Mo3 -0.00025 0.00037 0.00004
Mo4 -0.00060 0.00384 0.00020
Hf1 -0.00051 -0.00027 0.00073
Hf2 -0.00023 0.00024 -0.00010
Hf3 -0.00011 0.00020 -0.00166
Hf4 0.00026 0.00011 0.00074
Hf5 -0.00033 -0.00109 0.00048
Hf6 0.00009 -0.00022 -0.00020
Hf7 0.00077 -0.00032 0.00017
Hf8 0.00165 -0.00040 -0.00001

Ga1 moved by 0.01500 -0.00001 0.00001; energy -149497.592456
Ga1 -0.17480 -0.02607 0.01303
Mo1 0.00010 0.00149 -0.00079
Mo2 0.00000 0.00016 -0.00091
Mo3 -0.00151 -0.00064 0.00021
Mo4 0.03250 0.05442 -0.00109
Hf1 0.00816 0.00157 0.00870
Hf2 0.00714 0.00640 -0.01697
Hf3 0.00407 0.00033 -0.00191
Hf4 0.00053 -0.00072 0.00051
Hf5 0.02329 -0.03834 -0.00170
Hf6 -0.00020 -0.00061 0.00023
Hf7 0.00085 -0.00106 0.00395
Hf8 0.09986 0.00307 -0.00327

Ga1 moved by -0.01500 0.00001 -0.00001; energy -149497.592414
Ga1 0.17415 0.01956 -0.01232
Mo1 -0.00024 -0.00102 0.00085
Mo2 -0.00102 0.00094 0.00024
Mo3 0.00101 0.00139 -0.00010
Mo4 -0.03391 -0.04711 0.00123
Hf1 -0.00905 -0.00199 -0.00687
Hf2 -0.00759 -0.00607 0.01735
Hf3 -0.00438 0.00013 -0.00135
Hf4 -0.00002 0.00095 0.00096
Hf5 -0.02396 0.03626 0.00282
Hf6 0.00037 0.00020 -0.00062
Hf7 0.00065 0.00035 -0.00350
Hf8 -0.09603 -0.00358 0.00131

Ga1 moved by -0.00745 0.01302 -0.00001; energy -149497.592445
Ga1 0.06646 -0.15486 0.01075
Mo1 -0.00025 -0.00087 0.00052
Mo2 -0.00089 0.00059 -0.00020
Mo3 0.00052 0.00101 -0.00050
Mo4 0.03023 0.05936 -0.00501
Hf1 -0.00229 0.00341 0.00286
Hf2 -0.00030 0.00003 0.00262
Hf3 -0.00204 0.00626 0.00284
Hf4 0.00027 0.00055 0.00181
Hf5 -0.04075 0.07522 -0.00013
Hf6 -0.00008 -0.00028 -0.00009
Hf7 0.00309 0.00697 -0.01394
Hf8 -0.05397 0.00261 -0.00153

Ga1 moved by 0.00745 -0.01302 0.00001; energy -149497.592568
Ga1 -0.06710 0.14845 -0.01167
Mo1 0.00011 0.00135 -0.00046
Mo2 -0.00015 0.00051 -0.00050
Mo3 -0.00101 -0.00026 0.00060
Mo4 -0.03118 -0.05116 0.00538
Hf1 0.00119 -0.00394 -0.00151
Hf2 -0.00009 0.00052 -0.00287
Hf3 0.00185 -0.00606 -0.00659
Hf4 0.00022 -0.00034 -0.00034
Hf5 0.04035 -0.07781 0.00304
Hf6 0.00024 -0.00014 -0.00030
Hf7 -0.00141 -0.00761 0.01396
Hf8 0.05698 -0.00349 0.00126

Ga1 moved by -0.00192 -0.00287 0.01460; energy -149497.592789
Ga1 0.03878 0.05520 -0.11750
Mo1 -0.00027 0.00052 0.00021
Mo2 0.00017 0.00176 0.00196
Mo3 -0.00026 -0.00001 -0.00021
Mo4 -0.01387 -0.01675 -0.00145
Hf1 0.00479 0.00248 0.01298
Hf2 -0.02117 -0.01318 0.03552
Hf3 -0.00035 0.00425 0.00850
Hf4 -0.00179 -0.00055 0.00216
Hf5 0.00452 -0.01124 0.01110
Hf6 0.00067 -0.00158 0.00241
Hf7 -0.00476 -0.01969 0.03310
Hf8 -0.00646 -0.00122 0.01121

Ga1 moved by 0.00192 0.00287 -0.01460; energy -149497.592742
Ga1 -0.03956 -0.06172 0.11708
Mo1 0.00012 -0.00003 -0.00013
Mo2 -0.00120 -0.00065 -0.00266
Mo3 -0.00024 0.00073 0.00028
Mo4 0.01267 0.02454 0.00186
Hf1 -0.00541 -0.00273 -0.01117
Hf2 0.01951 0.01297 -0.03360
Hf3 0.00014 -0.00425 -0.01210
Hf4 0.00232 0.00080 -0.00070
Hf5 -0.00480 0.00851 -0.01037
Hf6 -0.00049 0.00115 -0.00277
Hf7 0.00644 0.02022 -0.03470
Hf8 0.01051 0.00044 -0.01104

Mo1 moved by 0.01500 -0.00001 0.00001; energy -149497.592363
Ga1 0.00001 -0.00341 -0.00029
Mo1 -0.18459 0.00071 -0.00323
Mo2 0.03685 -0.02197 -0.00084
Mo3 0.03860 0.02081 -0.00001
Mo4 0.00093 0.00180 0.00303
Hf1 0.00610 0.00050 0.00113
Hf2 0.00539 0.00100 0.00021
Hf3 0.00690 -0.00075 -0.00143
Hf4 0.03976 0.00105 0.00118
Hf5 -0.00185 -0.00075 -0.00094
Hf6 0.04376 0.00005 0.00034
Hf7 0.00622 -0.00028 0.00125
Hf8 0.00194 0.00122 -0.00042

Mo1 moved by -0.01500 0.00001 -0.00001; energy -149497.592354
Ga1 -0.00033 -0.00318 0.00010
Mo1 0.18450 -0.00044 0.00323
Mo2 -0.03792 0.02329 0.00014
Mo3 -0.03913 -0.02006 0.00000
Mo4 -0.00222 0.00592 -0.00292
Hf1 -0.00705 -0.00112 0.00012
Hf2 -0.00581 -0.00044 -0.00069
Hf3 -0.00718 0.00105 -0.00149
Hf4 -0.03923 -0.00078 0.00167
Hf5 0.00120 -0.00142 0.00224
Hf6 -0.04357 -0.00048 -0.00219
Hf7 -0.00464 -0.00030 -0.00047
Hf8 0.00138 -0.00205 0.00026

Mo1 moved by -0.00745 0.01302 -0.00001; energy -149497.592203
Ga1 0.00086 -0.00370 0.00029
Mo1 0.09205 -0.18394 0.00093
Mo2 -0.06608 0.08429 0.00071
Mo3 0.02703 0.06275 -0.00123
Mo4 0.00149 0.00464 -0.00019
Hf1 -0.00348 0.00721 0.00530
Hf2 -0.00292 0.00808 -0.00779
Hf3 -0.00660 0.00678 -0.00604
Hf4 -0.01867 0.00248 0.00110
Hf5 -0.00102 0.00115 0.00037
Hf6 -0.02172 0.00222 -0.00042
Hf7 -0.00123 0.00714 0.00819
Hf8 0.00029 0.00090 -0.00124

Mo1 moved by 0.00745 -0.01302 0.00001; energy -149497.592203
Ga1 -0.00115 -0.00284 -0.00048
Mo1 -0.09220 0.18465 -0.00083
Mo2 0.06490 -0.08326 -0.00151
Mo3 -0.02748 -0.06209 0.00144
Mo4 -0.00268 0.00304 0.00056
Hf1 0.00228 -0.00777 -0.00463
Hf2 0.00265 -0.00746 0.00681
Hf3 0.00621 -0.00630 0.00333
Hf4 0.01928 -0.00231 0.00092
Hf5 0.00039 -0.00333 0.00070
Hf6 0.02189 -0.00267 -0.00042
Hf7 0.00291 -0.00788 -0.00704
Hf8 0.00300 -0.00177 0.00114

Mo1 moved by -0.00192 -0.00287 0.01460; energy -149497.592441
Ga1 -0.00121 -0.00307 -0.00007
Mo1 0.02042 0.03970 -0.17707
Mo2 0.00546 -0.01415 0.02048
Mo3 -0.01502 -0.01882 0.02468
Mo4 -0.00093 0.00346 -0.00235
Hf1 -0.00020 -0.00259 0.01434
Hf2 -0.00128 -0.00218 0.01721
Hf3 0.00134 -0.00198 0.01747
Hf4 -0.00601 0.00114 0.02560
Hf5 -0.00065 -0.00230 0.00599
Hf6 -0.00633 -0.00021 0.02737
Hf7 0.00223 0.00278 0.02090
Hf8 0.00219 -0.00178 0.00544

Mo1 moved by 0.00192 0.00287 -0.01460; energy -149497.592312
Ga1 0.00090 -0.00351 -0.00017
Mo1 -0.02068 -0.03955 0.17700
Mo2 -0.00651 0.01533 -0.02115
Mo3 0.01476 0.01966 -0.02448
Mo4 -0.00026 0.00429 0.00280
Hf1 -0.00091 0.00150 -0.01364
Hf2 0.00062 0.00323 -0.01850
Hf3 -0.00151 0.00190 -0.01979
Hf4 0.00637 -0.00076 -0.02409
Hf5 0.00005 0.00008 -0.00539
Hf6 0.00675 -0.00030 -0.02751
Hf7 -0.00071 -0.00280 -0.01976
Hf8 0.00113 0.00092 -0.00533

Mo2 moved by 0.01500 -0.00001 0.00001; energy -149497.592216
Ga1 0.00035 -0.00342 0.00065
Mo1 0.03734 -0.05391 0.00050
Mo2 -0.20597 0.01195 -0.00272
Mo3 0.10550 0.01583 -0.00136
Mo4 -0.00030 0.00221 -0.00132
Hf1 0.00613 -0.00171 0.00627
Hf2 0.00812 0.00114 -0.00557
Hf3 0.00858 -0.00050 -0.00805
Hf4 0.01498 0.01555 0.00002
Hf5 0.00100 -0.00116 0.00041
Hf6 0.01428 0.01644 0.00045
Hf7 0.00754 -0.00221 0.00896
Hf8 0.00246 -0.00023 0.00175

Mo2 moved by -0.01500 0.00001 -0.00001; energy -149497.592190
Ga1 -0.00067 -0.00314 -0.00084
Mo1 -0.03741 0.05421 -0.00045
Mo2 0.20489 -0.01054 0.00197
Mo3 -0.10600 -0.01527 0.00158
Mo4 -0.00093 0.00550 0.00153
Hf1 -0.00712 0.00141 -0.00553
Hf2 -0.00863 -0.00084 0.00471
Hf3 -0.00874 0.00105 0.00540
Hf4 -0.01445 -0.01530 0.00196
Hf5 -0.00165 -0.00109 0.00074
Hf6 -0.01399 -0.01680 -0.00136
Hf7 -0.00615 0.00133 -0.00786
Hf8 0.00084 -0.00052 -0.00186

Mo2 moved by -0.00745 0.01302 -0.00001; energy -149497.592202
Ga1 -0.00074 -0.00336 0.00051
Mo1 -0.03820 0.09962 -0.00173
Mo2 0.11104 -0.17154 0.00471
Mo3 -0.06640 0.00661 0.00096
Mo4 -0.00354 0.00340 -0.00016
Hf1 -0.00418 0.00762 -0.00620
Hf2 -0.00398 0.00618 0.00541
Hf3 -0.00478 0.00714 0.00308
Hf4 0.00603 0.01861 0.00256
Hf5 -0.00123 -0.00092 0.00089
Hf6 0.00641 0.01855 -0.00149
Hf7 -0.00221 0.00854 -0.00746
Hf8 0.00177 -0.00046 -0.00107

Mo2 moved by 0.00745 -0.01302 0.00001; energy -149497.592216
Ga1 0.00044 -0.00319 -0.00074
Mo1 0.03821 -0.09916 0.00173
Mo2 -0.11239 0.17267 -0.00554
Mo3 0.06613 -0.00588 -0.00068
Mo4 0.00232 0.00419 0.00051
Hf1 0.00305 -0.00818 0.00700
Hf2 0.00367 -0.00551 -0.00634
Hf3 0.00449 -0.00682 -0.00569
Hf4 -0.00550 -0.01858 -0.00051
Hf5 0.00056 -0.00130 0.00019
Hf6 -0.00623 -0.01895 0.00061
Hf7 0.00380 -0.00901 0.00854
Hf8 0.00146 -0.00028 0.00093

Mo2 moved by -0.00192 -0.00287 0.01460; energy -149497.592376
Ga1 -0.00073 -0.00337 0.00178
Mo1 -0.00104 -0.00783 0.02126
Mo2 0.02146 0.04026 -0.18203
Mo3 -0.00808 -0.00418 0.02278
Mo4 0.00265 0.00631 0.00291
Hf1 -0.00392 -0.00277 0.01929
Hf2 -0.00148 -0.00373 0.01747
Hf3 -0.00254 -0.00472 0.01699
Hf4 -0.00398 -0.00692 0.02578
Hf5 0.00055 -0.00135 0.00292
Hf6 -0.00409 -0.00790 0.02646
Hf7 0.00002 -0.00417 0.02337
Hf8 0.00116 0.00037 0.00100

Mo2 moved by 0.00192 0.00287 -0.01460; energy -149497.592318
Ga1 0.00037 -0.00317 -0.00199
Mo1 0.00089 0.00830 -0.02117
Mo2 -0.02262 -0.03904 0.18111
Mo3 0.00764 0.00486 -0.02268
Mo4 -0.00372 0.00129 -0.00259
Hf1 0.00238 0.00251 -0.01875
Hf2 0.00134 0.00378 -0.01845
Hf3 0.00185 0.00541 -0.01934
Hf4 0.00433 0.00688 -0.02423
Hf5 -0.00114 -0.00079 -0.00220
Hf6 0.00443 0.00776 -0.02675
Hf7 0.00210 0.00338 -0.02213
Hf8 0.00214 -0.00118 -0.00083

Mo3 moved by 0.01500 -0.00001 0.00001; energy -149497.592178
Ga1 -0.00142 -0.00311 -0.00025
Mo1 0.03884 0.05384 0.00040
Mo2 0.10526 -0.01523 0.00245
Mo3 -0.20726 -0.01074 0.00387
Mo4 -0.00136 0.00571 -0.00051
Hf1 0.00694 -0.00109 -0.00474
Hf2 0.00827 0.00105 0.00558
Hf3 0.00824 0.00220 0.00275
Hf4 0.01425 -0.01626 -0.00045
Hf5 0.00180 -0.00214 -0.00108
Hf6 0.01165 -0.01571 -0.00002
Hf7 0.01081 0.00197 -0.00811
Hf8 0.00399 -0.00049 0.00011

Mo3 moved by -0.01500 0.00001 -0.00001; energy -149497.592206
Ga1 0.00110 -0.00343 0.00005
Mo1 -0.03892 -0.05340 -0.00037
Mo2 -0.10620 0.01655 -0.00302
Mo3 0.20645 0.01136 -0.00389
Mo4 0.00010 0.00202 0.00067
Hf1 -0.00803 0.00073 0.00545
Hf2 -0.00855 -0.00067 -0.00646
Hf3 -0.00863 -0.00168 -0.00528
Hf4 -0.01366 0.01657 0.00243
Hf5 -0.00240 -0.00012 0.00222
Hf6 -0.01138 0.01531 -0.00083
Hf7 -0.00926 -0.00292 0.00929
Hf8 -0.00062 -0.00032 -0.00026

Mo3 moved by -0.00745 0.01302 -0.00001; energy -149497.592365
Ga1 -0.00040 -0.00322 -0.00047
Mo1 -0.00162 0.04622 -0.00068
Mo2 -0.03959 0.02241 -0.00123
Mo3 0.09286 -0.16122 -0.00236
Mo4 -0.00100 0.00207 -0.00053
Hf1 -0.00401 0.00597 0.00046
Hf2 -0.00347 0.00562 0.00051
Hf3 -0.00258 0.00614 -0.00110
Hf4 -0.02011 0.03742 0.00520
Hf5 -0.00042 0.00033 0.00084
Hf6 -0.01804 0.03263 -0.00126
Hf7 -0.00323 0.00542 0.00057
Hf8 0.00160 0.00022 0.00005

Mo3 moved by 0.00745 -0.01302 0.00001; energy -149497.592331
Ga1 0.00011 -0.00333 0.00022
Mo1 0.00147 -0.04565 0.00082
Mo2 0.03837 -0.02131 0.00051
Mo3 -0.09322 0.16195 0.00247
Mo4 -0.00022 0.00567 0.00091
Hf1 0.00313 -0.00633 0.00060
Hf2 0.00302 -0.00527 -0.00097
Hf3 0.00251 -0.00566 -0.00197
Hf4 0.02069 -0.03726 -0.00220
Hf5 -0.00032 -0.00252 0.00016
Hf6 0.01816 -0.03310 -0.00043
Hf7 0.00459 -0.00617 0.00010
Hf8 0.00172 -0.00101 -0.00021

Mo3 moved by -0.00192 -0.00287 0.01460; energy -149497.592318
Ga1 0.00034 -0.00387 -0.00028
Mo1 -0.00899 -0.02426 0.02433
Mo2 -0.01852 -0.00043 0.02177
Mo3 0.03246 0.03818 -0.17402
Mo4 0.00185 0.00364 0.00249
Hf1 -0.00170 -0.00010 0.01673
Hf2 -0.00043 0.00209 0.01489
Hf3 -0.00211 -0.00063 0.01218
Hf4 0.00142 -0.00537 0.02285
Hf5 -0.00270 -0.00245 0.00364
Hf6 0.00092 -0.00318 0.02705
Hf7 -0.00381 -0.00080 0.02217
Hf8 0.00128 -0.00280 0.00622

Mo3 moved by 0.00192 0.00287 -0.01460; energy -149497.592465
Ga1 -0.00068 -0.00270 0.00015
Mo1 0.00886 0.02449 -0.02438
Mo2 0.01740 0.00145 -0.02243
Mo3 -0.03263 -0.03715 0.17413
Mo4 -0.00304 0.00411 -0.00210
Hf1 0.00115 -0.00021 -0.01629
Hf2 -0.00044 -0.00187 -0.01579
Hf3 0.00209 0.00133 -0.01476
Hf4 -0.00074 0.00548 -0.02152
Hf5 0.00209 0.00027 -0.00283
Hf6 -0.00095 0.00283 -0.02732
Hf7 0.00470 0.00009 -0.02065
Hf8 0.00218 0.00189 -0.00619

Mo4 moved by 0.01500 -0.00001 0.00001; energy -149497.592695
Ga1 0.03331 0.05133 0.00132
Mo1 0.00151 0.00352 0.00045
Mo2 -0.00019 -0.00267 0.00231
Mo3 -0.00094 -0.00054 0.00221
Mo4 -0.13804 -0.02274 0.00576
Hf1 -0.00514 -0.00228 -0.00089
Hf2 0.00449 0.00230 0.00692
Hf3 0.00505 0.00767 -0.02284
Hf4 0.00115 0.00022 0.00020
Hf5 0.04290 0.00016 -0.00729
Hf6 0.00032 -0.00063 0.00195
Hf7 0.01217 0.00658 0.00621
Hf8 0.04340 -0.04291 0.00368

Mo4 moved by -0.01500 0.00001 -0.00001; energy -149497.592703
Ga1 -0.03308 -0.05736 -0.00150
Mo1 -0.00164 -0.00309 -0.00055
Mo2 -0.00081 0.00373 -0.00306
Mo3 0.00053 0.00119 -0.00227
Mo4 0.13962 0.02947 -0.00521
Hf1 0.00377 0.00167 0.00245
Hf2 -0.00546 -0.00189 -0.00707
Hf3 -0.00555 -0.00688 0.01898
Hf4 -0.00069 0.00020 0.00155
Hf5 -0.04522 -0.00211 0.01009
Hf6 -0.00032 0.00024 -0.00261
Hf7 -0.01090 -0.00719 -0.00592
Hf8 -0.04027 0.04203 -0.00488

Mo4 moved by -0.00745 0.01302 -0.00001; energy -149497.592690
Ga1 0.02731 0.04974 0.00254
Mo1 -0.00263 -0.00170 -0.00083
Mo2 -0.00205 0.00095 0.00021
Mo3 0.00171 -0.00006 -0.00118
Mo4 0.04658 -0.13760 0.00128
Hf1 0.00272 -0.00045 -0.00871
Hf2 0.00142 0.00699 -0.00406
Hf3 -0.00410 0.00103 0.00478
Hf4 0.00115 -0.00153 -0.00228
Hf5 -0.03486 0.01164 0.00471
Hf6 -0.00021 0.00066 -0.00030
Hf7 -0.00092 0.00788 0.01033
Hf8 -0.03612 0.06244 -0.00648

Mo4 moved by 0.00745 -0.01302 0.00001; energy -149497.592597
Ga1 -0.02788 -0.05721 -0.00245
Mo1 0.00250 0.00203 0.00097
Mo2 0.00113 0.00019 -0.00075
Mo3 -0.00222 0.00085 0.00139
Mo4 -0.04590 0.14533 -0.00032
Hf1 -0.00402 -0.00045 0.00999
Hf2 -0.00251 -0.00611 0.00390
Hf3 0.00351 -0.00026 -0.00840
Hf4 -0.00092 0.00212 0.00381
Hf5 0.03333 -0.01338 -0.00271
Hf6 0.00042 -0.00101 -0.00030
Hf7 0.00249 -0.00801 -0.00990
Hf8 0.04008 -0.06411 0.00477

Mo4 moved by -0.00192 -0.00287 0.01460; energy -149497.593333
Ga1 -0.01538 -0.03452 -0.00404
Mo1 0.00303 0.00106 -0.00181
Mo2 -0.00161 0.00010 0.00126
Mo3 -0.00120 -0.00042 0.00175
Mo4 0.02803 0.04560 -0.07124
Hf1 0.00203 -0.00954 0.01969
Hf2 0.00148 0.00935 0.01948
Hf3 -0.00947 -0.00497 0.01302
Hf4 -0.00382 0.00586 -0.00301
Hf5 -0.02559 -0.00530 -0.01211
Hf6 0.00524 0.00015 0.00816
Hf7 0.01454 0.00483 0.02828
Hf8 0.00272 -0.01221 0.00056

Mo4 moved by 0.00192 0.00287 -0.01460; energy -149497.592942
Ga1 0.01482 0.02780 0.00388
Mo1 -0.00315 -0.00067 0.00193
Mo2 0.00062 0.00108 -0.00193
Mo3 0.00047 0.00124 -0.00174
Mo4 -0.02833 -0.03700 0.07312
Hf1 -0.00307 0.00798 -0.01766
Hf2 -0.00259 -0.00822 -0.01893
Hf3 0.01005 0.00569 -0.01711
Hf4 0.00409 -0.00547 0.00412
Hf5 0.02417 0.00295 0.01309
Hf6 -0.00465 -0.00054 -0.00908
Hf7 -0.01345 -0.00590 -0.02834
Hf8 0.00102 0.01106 -0.00136

Hf1 moved by 0.01500 -0.00001 0.00001; energy -149497.592951
Ga1 0.00835 -0.00032 0.00663
Mo1 0.00647 0.00067 0.00138
Mo2 0.00611 0.00012 -0.00270
Mo3 0.00737 0.00048 -0.00032
Mo4 -0.00482 0.00509 0.00236
Hf1 -0.11342 -0.00300 -0.00567
Hf2 0.05718 -0.00612 0.00437
Hf3 -0.00424 -0.00172 -0.00181
Hf4 -0.00647 -0.00135 0.00196
Hf5 0.00419 0.00433 -0.00415
Hf6 0.03127 0.00092 -0.00283
Hf7 0.00220 -0.00062 0.00132
Hf8 0.00581 0.00152 -0.00056

Hf1 moved by -0.01500 0.00001 -0.00001; energy -149497.592837
Ga1 -0.00886 -0.00618 -0.00727
Mo1 -0.00667 -0.00022 -0.00128
Mo2 -0.00716 0.00089 0.00216
Mo3 -0.00760 0.00016 0.00054
Mo4 0.00411 0.00244 -0.00226
Hf1 0.11158 0.00403 0.00697
Hf2 -0.05747 0.00402 -0.00457
Hf3 0.00382 0.00217 -0.00152
Hf4 0.00697 0.00157 -0.00045
Hf5 -0.00444 -0.00616 0.00448
Hf6 -0.03117 -0.00041 0.00356
Hf7 -0.00052 0.00003 -0.00088
Hf8 -0.00258 -0.00233 0.00052

Hf1 moved by -0.00745 0.01302 -0.00001; energy -149497.592954
Ga1 -0.00284 -0.00012 -0.00015
Mo1 -0.00260 0.00790 -0.00066
Mo2 -0.00508 0.00793 -0.00017
Mo3 -0.00467 0.00604 0.00131
Mo4 0.00009 0.00239 -0.00949
Hf1 0.05143 -0.09262 0.00636
Hf2 -0.02672 0.04218 -0.00027
Hf3 0.00385 -0.00102 0.00018
Hf4 0.00419 -0.00434 0.00135
Hf5 0.00383 0.00534 0.00569
Hf6 -0.01659 0.02485 0.00192
Hf7 -0.00230 -0.00262 -0.00349
Hf8 -0.00260 0.00408 -0.00260

Hf1 moved by 0.00745 -0.01302 0.00001; energy -149497.592952
Ga1 0.00263 -0.00632 -0.00008
Mo1 0.00251 -0.00745 0.00104
Mo2 0.00421 -0.00670 -0.00031
Mo3 0.00434 -0.00519 -0.00125
Mo4 -0.00092 0.00567 0.00926
Hf1 -0.05415 0.09085 -0.00553
Hf2 0.02838 -0.04031 0.00024
Hf3 -0.00423 0.00139 -0.00363
Hf4 -0.00369 0.00460 0.00014
Hf5 -0.00480 -0.00779 -0.00534
Hf6 0.01597 -0.02569 -0.00119
Hf7 0.00384 0.00199 0.00395
Hf8 0.00590 -0.00504 0.00268

Hf1 moved by -0.00192 -0.00287 0.01460; energy -149497.592902
Ga1 0.00581 0.00204 0.01243
Mo1 -0.00061 0.00455 0.01544
Mo2 0.00493 -0.00523 0.01957
Mo3 -0.00624 -0.00398 0.01560
Mo4 -0.00142 -0.00719 0.01760
Hf1 0.00860 0.02370 -0.10879
Hf2 -0.00639 -0.00847 -0.00237
Hf3 0.00108 0.00032 -0.00078
Hf4 0.00133 -0.00039 0.00357
Hf5 -0.00195 -0.00191 0.00789
Hf6 -0.00395 -0.00581 0.01405
Hf7 0.00440 0.00409 0.00255
Hf8 -0.00561 -0.00172 0.00325

Hf1 moved by 0.00192 0.00287 -0.01460; energy -149497.592897
Ga1 -0.00644 -0.00878 -0.01309
Mo1 0.00042 -0.00357 -0.01472
Mo2 -0.00541 0.00603 -0.01950
Mo3 0.00527 0.00440 -0.01461
Mo4 -0.00004 0.01557 -0.01787
Hf1 -0.00945 -0.02466 0.10994
Hf2 0.00575 0.00914 0.00206
Hf3 -0.00134 0.00010 -0.00259
Hf4 -0.00089 0.00060 -0.00229
Hf5 0.00166 -0.00010 -0.00725
Hf6 0.00403 0.00524 -0.01402
Hf7 -0.00282 -0.00472 -0.00246
Hf8 0.00926 0.00075 -0.00360

Hf2 moved by 0.01500 -0.00001 0.00001; energy -149497.592830
Ga1 0.00716 0.00088 -0.01936
Mo1 0.00551 0.00031 -0.00019
Mo2 0.00796 0.00094 -0.00052
Mo3 0.00812 0.00151 0.00152
Mo4 0.00461 0.00901 0.00387
Hf1 0.05671 0.00202 0.00215
Hf2 -0.12069 -0.00678 0.01561
Hf3 0.00085 -0.00147 -0.00079
Hf4 -0.00576 -0.00023 0.00175
Hf5 0.00682 -0.00353 0.00074
Hf6 0.03260 -0.00185 -0.00098
Hf7 -0.00535 -0.00135 0.00340
Hf8 0.00146 0.00053 -0.00721

Hf2 moved by -0.01500 0.00001 -0.00001; energy -149497.592845
Ga1 -0.00758 -0.00729 0.01880
Mo1 -0.00570 0.00034 0.00027
Mo2 -0.00878 0.00017 -0.00002
Mo3 -0.00870 -0.00063 -0.00114
Mo4 -0.00535 -0.00121 -0.00366
Hf1 -0.05796 -0.00008 -0.00089
Hf2 0.11991 0.00564 -0.01585
Hf3 -0.00123 0.00189 -0.00245
Hf4 0.00629 0.00053 -0.00022
Hf5 -0.00709 0.00101 -0.00042
Hf6 -0.03250 0.00051 0.00148
Hf7 0.00696 0.00065 -0.00314
Hf8 0.00172 -0.00153 0.00723

Hf2 moved by -0.00745 0.01302 -0.00001; energy -149497.592928
Ga1 0.00152 -0.00247 -0.00093
Mo1 -0.00233 0.00840 -0.00045
Mo2 -0.00377 0.00661 -0.00212
Mo3 -0.00371 0.00572 0.00234
Mo4 -0.00113 0.00858 0.00775
Hf1 -0.03450 0.03717 -0.00089
Hf2 0.05466 -0.09186 -0.00711
Hf3 -0.00206 -0.00001 0.00039
Hf4 0.00230 -0.00598 -0.00127
Hf5 -0.00352 0.00812 -0.00653
Hf6 -0.01435 0.02694 0.00073
Hf7 0.00509 -0.00310 -0.00176
Hf8 0.00181 0.00188 0.00985

Hf2 moved by 0.00745 -0.01302 0.00001; energy -149497.592949
Ga1 -0.00200 -0.00411 0.00088
Mo1 0.00198 -0.00787 0.00079
Mo2 0.00282 -0.00567 0.00162
Mo3 0.00315 -0.00496 -0.00236
Mo4 0.00018 -0.00153 -0.00763
Hf1 0.03122 -0.03923 0.00226
Hf2 -0.05399 0.09393 0.00695
Hf3 0.00171 0.00044 -0.00375
Hf4 -0.00178 0.00617 0.00280
Hf5 0.00346 -0.01010 0.00628
Hf6 0.01538 -0.02703 -0.00014
Hf7 -0.00348 0.00253 0.00203
Hf8 0.00134 -0.00256 -0.00973

Hf2 moved by -0.00192 -0.00287 0.01460; energy -149497.592541
Ga1 -0.01853 -0.01061 0.03468
Mo1 -0.00053 -0.00981 0.01713
Mo2 -0.00701 0.00297 0.01857
Mo3 0.00457 0.00325 0.01643
Mo4 0.00529 0.00079 0.01728
Hf1 -0.00263 -0.00681 -0.00059
Hf2 0.03129 0.02297 -0.12721
Hf3 -0.00583 0.00035 0.00055
Hf4 0.00152 0.00085 0.00136
Hf5 -0.00374 -0.00318 0.00764
Hf6 -0.00507 -0.00476 0.01528
Hf7 0.00001 0.00188 -0.00154
Hf8 0.00068 0.00212 0.00043

Hf2 moved by 0.00192 0.00287 -0.01460; energy -149497.592950
Ga1 0.01922 0.00466 -0.03696
Mo1 0.00033 0.00963 -0.01596
Mo2 0.00553 -0.00160 -0.01844
Mo3 -0.00464 -0.00226 -0.01577
Mo4 -0.00623 0.00656 -0.01753
Hf1 0.00142 0.00611 0.00186
Hf2 -0.03276 -0.02265 0.12807
Hf3 0.00569 0.00005 -0.00402
Hf4 -0.00102 -0.00057 -0.00006
Hf5 0.00331 0.00109 -0.00712
Hf6 0.00501 0.00418 -0.01532
Hf7 0.00153 -0.00248 0.00183
Hf8 0.00260 -0.00272 -0.00057

Hf3 moved by 0.01500 -0.00001 0.00001; energy -149497.592971
Ga1 0.00402 -0.00318 0.00021
Mo1 0.00698 -0.00314 0.00179
Mo2 0.00815 0.00011 -0.00160
Mo3 0.00818 0.00226 -0.00081
Mo4 0.00467 0.00250 -0.00897
Hf1 -0.00457 0.00208 0.00191
Hf2 0.00081 -0.00132 -0.00617
Hf3 -0.11169 0.00650 0.01279
Hf4 0.03150 0.00116 -0.00056
Hf5 0.00275 -0.00315 -0.00253
Hf6 -0.00598 0.00021 0.00034
Hf7 0.05097 -0.01150 -0.00082
Hf8 0.00423 0.00747 0.00443

Hf3 moved by -0.01500 0.00001 -0.00001; energy -149497.592857
Ga1 -0.00443 -0.00352 -0.00048
Mo1 -0.00710 0.00357 -0.00170
Mo2 -0.00916 0.00088 0.00074
Mo3 -0.00870 -0.00152 0.00051
Mo4 -0.00590 0.00520 0.01018
Hf1 0.00349 -0.00261 -0.00044
Hf2 -0.00128 0.00184 0.00601
Hf3 0.11087 -0.00457 -0.01572
Hf4 -0.03093 -0.00012 0.00127
Hf5 -0.00341 0.00108 0.00340
Hf6 0.00615 -0.00073 -0.00078
Hf7 -0.04898 0.00861 0.00121
Hf8 -0.00063 -0.00811 -0.00420

Hf3 moved by -0.00745 0.01302 -0.00001; energy -149497.592778
Ga1 -0.00227 0.00293 0.00495
Mo1 -0.00426 0.00794 -0.00152
Mo2 -0.00543 0.00733 -0.00318
Mo3 -0.00277 0.00630 0.00100
Mo4 0.00333 0.00879 0.00193
Hf1 -0.00023 -0.00361 -0.00047
Hf2 -0.00221 -0.00007 0.00267
Hf3 0.05910 -0.11518 -0.00084
Hf4 -0.01485 0.02246 -0.00286
Hf5 -0.00128 0.00208 0.00133
Hf6 0.00275 -0.00546 0.00072
Hf7 -0.03727 0.05744 0.00382
Hf8 0.00540 0.00904 -0.00755

Hf3 moved by 0.00745 -0.01302 0.00001; energy -149497.592755
Ga1 0.00175 -0.00932 -0.00474
Mo1 0.00430 -0.00758 0.00148
Mo2 0.00450 -0.00624 0.00229
Mo3 0.00223 -0.00555 -0.00105
Mo4 -0.00406 -0.00108 -0.00141
Hf1 -0.00087 0.00306 0.00180
Hf2 0.00175 0.00048 -0.00285
Hf3 -0.06092 0.11520 -0.00229
Hf4 0.01454 -0.02246 0.00351
Hf5 0.00043 -0.00415 -0.00021
Hf6 -0.00260 0.00507 -0.00113
Hf7 0.04112 -0.05688 -0.00349
Hf8 -0.00217 -0.01056 0.00809

Hf3 moved by -0.00192 -0.00287 0.01460; energy -149497.592848
Ga1 -0.00102 0.00060 0.01021
Mo1 -0.00080 -0.00563 0.01714
Mo2 -0.00777 0.00022 0.01766
Mo3 0.00201 0.00126 0.01416
Mo4 -0.02345 -0.00123 0.01404
Hf1 0.00021 0.00198 0.00203
Hf2 0.00074 0.00345 0.00380
Hf3 0.02742 0.03310 -0.11202
Hf4 -0.00449 -0.00679 0.01498
Hf5 0.00828 -0.00712 0.00925
Hf6 0.00015 0.00127 0.00145
Hf7 -0.00498 -0.01361 -0.00297
Hf8 0.00368 -0.00751 0.01025

Hf3 moved by 0.00192 0.00287 -0.01460; energy -149497.592878
Ga1 0.00066 -0.00688 -0.01003
Mo1 0.00063 0.00666 -0.01791
Mo2 0.00727 0.00067 -0.01917
Mo3 -0.00288 -0.00069 -0.01473
Mo4 0.02145 0.00882 -0.01287
Hf1 -0.00128 -0.00248 -0.00049
Hf2 -0.00125 -0.00299 -0.00375
Hf3 -0.02694 -0.03252 0.10877
Hf4 0.00522 0.00724 -0.01393
Hf5 -0.00871 0.00480 -0.00796
Hf6 -0.00007 -0.00167 -0.00173
Hf7 0.00618 0.01307 0.00359
Hf8 -0.00028 0.00597 -0.00978

Hf4 moved by 0.01500 -0.00001 0.00001; energy -149497.592951
Ga1 0.00012 -0.00309 -0.00214
Mo1 0.03944 0.00099 -0.00125
Mo2 0.01429 0.01560 0.00017
Mo3 0.01373 -0.01517 -0.00017
Mo4 0.00034 0.00556 -0.00343
Hf1 -0.00721 0.00044 0.00102
Hf2 -0.00625 -0.00087 0.00019
Hf3 0.03107 0.00064 -0.00189
Hf4 -0.11214 -0.00297 0.00846
Hf5 -0.00114 0.00055 0.00141
Hf6 -0.00678 -0.00036 0.00033
Hf7 0.03591 0.00147 0.00403
Hf8 -0.00137 -0.00281 -0.00675
```
